# More states and competing phases in DFT: Ca3Sc2Cr2S3F18

DFT here is VASP in r²SCAN+rVV10.

CrF6, as DFT relaxed it:
R-3; a 4.736, b 4.736, c 12.990, α 90.0, β 90.0, γ 120.0
Cr 3a 0.000 0.000 0.000
F 18f 0.662 0.034 0.257
Cr has 6 F at 1.73 Å.

The relaxation of CrF6 on the coarser k-mesh, printed by the script:
step  energy/eV  volume/Å³  force/(eV/Å)  pressure/GPa  cycles
   1   -48.5206     87.355        0.2849        -2.318      11
   2  -48.52544     85.619        0.2745        -2.005      12
   3  -48.53373     83.693        0.0095         0.095      10
   4  -48.53398     84.104        0.0091         0.015      10

VASP's OSZICAR for CrF6, on the final 6×7×5 k-mesh:
       N       E                     dE             d eps       ncg     rms          rms(c)
DAV:   1    -0.577064390441E+02   -0.57706E+02   -0.89663E+00 14040   0.150E+02    0.205E+01
DAV:   2    -0.648706009263E+02   -0.71642E+01   -0.22066E+02 13416   0.172E+02    0.508E+01
DAV:   3    -0.504810022642E+02    0.14390E+02   -0.64704E+01 12984   0.255E+02    0.108E+01
DAV:   4    -0.492111760819E+02    0.12698E+01   -0.18770E+00 15124   0.184E+01    0.728E+00
DAV:   5    -0.487099064942E+02    0.50127E+00   -0.16843E-01 15792   0.157E+01    0.389E+00
DAV:   6    -0.485515758091E+02    0.15833E+00   -0.11004E-01 14152   0.117E+01    0.141E+00
DAV:   7    -0.485444049669E+02    0.71708E-02   -0.11173E-02 16832   0.216E+00    0.101E+00
DAV:   8    -0.485366134580E+02    0.77915E-02   -0.52143E-03 16184   0.267E+00    0.303E-01
DAV:   9    -0.485359043858E+02    0.70907E-03   -0.15567E-03 16428   0.118E+00    0.676E-02
DAV:  10    -0.485359462663E+02   -0.41880E-04   -0.12145E-04 16904   0.221E-01    0.311E-02
DAV:  11    -0.485359538655E+02   -0.75992E-05   -0.53715E-06  8972   0.416E-02    0.487E-03
DAV:  12    -0.485359541348E+02   -0.26925E-06   -0.28573E-06  9732   0.559E-02
   1 F= -.48535954E+02 E0= -.48535954E+02  d E =-.113649E-21

CaS, as DFT relaxed it:
Fm-3m; a 5.667, b 5.667, c 5.667, α 90.0, β 90.0, γ 90.0
Ca 4a 0.000 0.000 0.000
S 4b 0.500 0.000 0.000
Ca has 6 S at 2.83 Å.

The relaxation of CaS on the coarser k-mesh, printed by the script:
step  energy/eV  volume/Å³  force/(eV/Å)  pressure/GPa  cycles
   1  -24.48886     46.414             0        -1.043       6
   2  -24.49156     45.492             0         0.187       9

VASP's OSZICAR for CaS, on the final 7×7×7 k-mesh:
       N       E                     dE             d eps       ncg     rms          rms(c)
DAV:   1    -0.244979714277E+02   -0.24498E+02   -0.42236E-01  1328   0.305E+00    0.136E+00
DAV:   2    -0.244935881022E+02    0.43833E-02   -0.19259E-02  1824   0.473E-01    0.855E-01
DAV:   3    -0.244934091572E+02    0.17895E-03   -0.37220E-03  1712   0.192E-01    0.204E-01
DAV:   4    -0.244934149015E+02   -0.57443E-05   -0.33980E-04  2096   0.650E-02    0.816E-02
DAV:   5    -0.244934160419E+02   -0.11404E-05   -0.96580E-06  1744   0.142E-02    0.259E-02
DAV:   6    -0.244934172205E+02   -0.11786E-05   -0.49938E-06  1792   0.149E-02    0.587E-03
DAV:   7    -0.244934175304E+02   -0.30991E-06   -0.27371E-07  1232   0.208E-03
   1 F= -.24493418E+02 E0= -.24493418E+02  d E =-.242178E-26

ScF3, as DFT relaxed it:
Pm-3m; a 4.020, b 4.020, c 4.020, α 90.0, β 90.0, γ 90.0
Sc 1a 0.000 0.000 0.000
F 3d 0.500 0.000 0.000
Sc has 6 F at 2.01 Å.

The relaxation of ScF3 on the coarser k-mesh, printed by the script:
step  energy/eV  volume/Å³  force/(eV/Å)  pressure/GPa  cycles
   1   -39.0897     65.407             0        -0.666       8
   2  -39.09026      64.97             0         0.003      13

VASP's OSZICAR for ScF3, on the final 6×6×6 k-mesh:
       N       E                     dE             d eps       ncg     rms          rms(c)
DAV:   1    -0.391117558429E+02   -0.39112E+02   -0.61079E-01  1632   0.141E+01    0.864E-01
DAV:   2    -0.390919111793E+02    0.19845E-01   -0.29354E-02  2064   0.333E+00    0.335E-01
DAV:   3    -0.390914328415E+02    0.47834E-03   -0.44104E-03  1808   0.729E-01    0.169E-01
DAV:   4    -0.390912915753E+02    0.14127E-03   -0.81112E-04  2288   0.373E-01    0.416E-02
DAV:   5    -0.390912138432E+02    0.77732E-04   -0.10430E-04  2256   0.118E-01    0.235E-02
DAV:   6    -0.390912141220E+02   -0.27888E-06   -0.15145E-05  2304   0.779E-02    0.347E-03
DAV:   7    -0.390912017815E+02    0.12341E-04   -0.58770E-07  1248   0.807E-03    0.146E-03
DAV:   8    -0.390911996661E+02    0.21154E-05   -0.19181E-07  1312   0.615E-03    0.175E-04
DAV:   9    -0.390911992867E+02    0.37937E-06   -0.67053E-08  1008   0.404E-03
   1 F= -.39091199E+02 E0= -.39091199E+02  d E =-.122971E-53

Ca2ScF7, as DFT relaxed it:
P-1; a 5.168, b 5.571, c 17.025, α 97.1, β 90.4, γ 90.5
Ca 2i 0.510 0.158 0.750
Ca 2i 0.999 0.659 0.752
Ca 2i 0.517 0.796 0.907
Ca 2i 0.987 0.176 0.596
Sc 2i 0.540 0.673 0.590
Sc 2i 0.974 0.298 0.913
F 2i 0.793 0.895 0.670
F 2i 0.828 0.992 0.837
F 2i 0.741 0.118 0.983
F 2i 0.807 0.834 0.523
F 2i 0.708 0.449 0.838
F 2i 0.686 0.436 0.667
F 2i 0.100 0.263 0.735
F 2i 0.410 0.776 0.765
F 2i 0.304 0.133 0.878
F 2i 0.363 0.994 0.618
F 2i 0.794 0.601 0.986
F 2i 0.665 0.356 0.519
F 2i 0.195 0.542 0.623
F 2i 0.157 0.584 0.874
Ca has 8 F at 2.22–2.49 Å; Sc has 7 F at 2.01–2.18 Å.

The relaxation of Ca2ScF7 on the coarser k-mesh, printed by the script:
step   energy/eV  volume/Å³  force/(eV/Å)  pressure/GPa  cycles
   1  -398.23908    490.422        0.0844        -0.439      10
   2  -398.25379    486.385        0.0101        -0.116      12

VASP's OSZICAR for Ca2ScF7, on the final 5×4×2 k-mesh:
       N       E                     dE             d eps       ncg     rms          rms(c)
DAV:   1    -0.398360211318E+03   -0.39836E+03   -0.70403E+00 14456   0.176E+01    0.244E+00
DAV:   2    -0.398259623643E+03    0.10059E+00   -0.79999E-01 15352   0.736E+00    0.156E+00
DAV:   3    -0.398255517265E+03    0.41064E-02   -0.97145E-02 17432   0.179E+00    0.153E+00
DAV:   4    -0.398259206062E+03   -0.36888E-02   -0.23427E-02 16688   0.124E+00    0.456E-01
DAV:   5    -0.398254334422E+03    0.48716E-02   -0.13179E-02 16408   0.766E-01    0.265E-01
DAV:   6    -0.398254427898E+03   -0.93475E-04   -0.36485E-03 16984   0.388E-01    0.829E-02
DAV:   7    -0.398254426202E+03    0.16956E-05   -0.24378E-04 16136   0.107E-01    0.700E-02
DAV:   8    -0.398254430038E+03   -0.38360E-05   -0.26916E-05  7616   0.494E-02
   1 F= -.39825443E+03 E0= -.39825443E+03  d E =-.709196E-16

CrF3, as DFT relaxed it:
R-3c; a 4.829, b 4.829, c 13.289, α 90.0, β 90.0, γ 120.0
Cr 6b 0.000 0.000 0.000
F 18e 0.025 0.333 0.083
Cr has 6 F at 1.91 Å.

The relaxation of CrF3 on the coarser k-mesh, printed by the script:
step  energy/eV  volume/Å³  force/(eV/Å)  pressure/GPa  cycles
   1  -74.87166       92.6        0.0306        -1.884      17
   2  -74.88295     90.758         0.038        -1.148      14
   3  -74.88635     89.455        0.0017         0.095      12

VASP's OSZICAR for CrF3, on the final 7×6×5 k-mesh:
       N       E                     dE             d eps       ncg     rms          rms(c)
DAV:   1     0.160756521656E+04    0.16076E+04   -0.38498E+04 26792   0.232E+03
DAV:   2     0.158687818863E+03   -0.14489E+04   -0.13729E+04 29272   0.119E+03
DAV:   3    -0.947227864367E+02   -0.25341E+03   -0.23731E+03 39776   0.500E+02
DAV:   4    -0.112937552596E+03   -0.18215E+02   -0.17693E+02 39664   0.155E+02
DAV:   5    -0.113620374778E+03   -0.68282E+00   -0.66394E+00 38816   0.279E+01
DAV:   6    -0.113670516582E+03   -0.50142E-01   -0.49382E-01 39360   0.690E+00    0.252E+01
DAV:   7    -0.772682243605E+02    0.36402E+02   -0.21874E+01 33232   0.896E+01    0.154E+01
DAV:   8    -0.747028092217E+02    0.25654E+01   -0.19877E+01 40320   0.809E+01    0.112E+01
DAV:   9    -0.748043364366E+02   -0.10153E+00   -0.75939E-01 37416   0.205E+01    0.941E+00
DAV:  10    -0.748267570404E+02   -0.22421E-01   -0.11099E+00 32536   0.142E+01    0.304E+00
DAV:  11    -0.748766979433E+02   -0.49941E-01   -0.16317E-01 35000   0.837E+00    0.136E+00
DAV:  12    -0.748848064431E+02   -0.81085E-02   -0.25023E-02 38448   0.333E+00    0.428E-01
DAV:  13    -0.748861282950E+02   -0.13219E-02   -0.33031E-03 38344   0.158E+00    0.260E-01
DAV:  14    -0.748862405221E+02   -0.11223E-03   -0.99994E-04 39248   0.972E-01    0.469E-02
DAV:  15    -0.748862645996E+02   -0.24078E-04   -0.10221E-04 38224   0.129E-01    0.460E-02
DAV:  16    -0.748862665925E+02   -0.19929E-05   -0.12610E-05 25296   0.608E-02
   1 F= -.74886267E+02 E0= -.74886267E+02  d E =-.116060E-66  mag=     6.0000
